# A search for the easiest hydrolysis for F3-1: Zn5SbSe4SCl3

Its self-consistent runs, the preliminary ones and those for corrections included. Energies and band edges depend on the cutoff and k-points, and different programs and functionals share no zero
| Program | Functional | Cutoff (eV) | Cell | Å³/atom | k-points | Energy (eV) | Pressure (GPa) | Largest force (eV/Å) |
| --- | --- | --- | --- | --- | --- | --- | --- | --- |
| VASP | r2scan+rvv10 (spin) | 500 | Zn2Cl4 | 25.103 | 9 | −48.35465 |  | 0.0383 |
| VASP | r2scan+rvv10 | 600 | Zn2Cl4 | 23.543 | 6 | −48.38713 | 0.011 | 0.0022 |
| VASP | r2scan+rvv10 | 600 | Zn2Cl4 | 23.543 | 24 | −48.38867 | 0.083 | 0.0031 |
| VASP | r2scan+rvv10 (spin) | 500 | Zn1S1 | 19.557 | 10 | −18.26099 |  | 0.0000 |
| VASP | r2scan+rvv10 | 600 | Zn1S1 | 19.424 | 8 | −18.22791 | 0.002 | 0.0000 |
| VASP | r2scan+rvv10 | 600 | Zn1S1 | 19.424 | 29 | −18.27162 | −0.168 | 0.0000 |
| VASP | r2scan+rvv10 (spin) | 500 | Sb8Se12 | 29.116 | 8 | −378.35969 |  | 0.1003 |
| VASP | r2scan+rvv10 | 600 | Sb8Se12 | 28.109 | 4 | −378.30953 | −0.009 | 0.0081 |
| VASP | r2scan+rvv10 | 600 | Sb8Se12 | 28.109 | 15 | −378.35303 | −0.016 | 0.0718 |
| VASP | r2scan+rvv10 (spin) | 500 | Zn1Se1 | 22.706 | 10 | −24.29481 |  | 0.0000 |
| VASP | r2scan+rvv10 | 600 | Zn1Se1 | 22.578 | 8 | −24.25036 | −0.082 | 0.0000 |
| VASP | r2scan+rvv10 | 600 | Zn1Se1 | 22.578 | 22 | −24.31067 | −0.238 | 0.0000 |
| VASP | r2scan+rvv10 | 600 | O1H2 | 650.000 | 1 | −15.06425 | −0.002 | 0.0013 |
| VASP | r2scan+rvv10 | 600 | O1H2 | 650.000 | 1 | −15.06426 | −0.002 | 0.0012 |
| VASP | r2scan+rvv10 | 600 | Cl1H1 | 975.000 | 1 | −10.09777 | −0.000 | 0.0006 |
| VASP | r2scan+rvv10 | 600 | Cl1H1 | 975.000 | 1 | −10.09772 | −0.000 | 0.0006 |
| VASP | r2scan+rvv10 (spin) | 500 | Cl4H4O4Zn4 | 13.625 | 11 | −115.77584 |  | 0.1086 |
| VASP | r2scan+rvv10 | 600 | Cl4H4O4Zn4 | 13.304 | 8 | −115.81793 | 0.056 | 0.0153 |
| VASP | r2scan+rvv10 | 600 | Cl4H4O4Zn4 | 13.304 | 33 | −115.81835 | 0.078 | 0.0165 |
